# Tests for magnetic moments: LuTa3SeBr22

The nominal charges in LuTa3SeBr22 are Lu +3, Ta +5, Se +4 and Br -1.

Our DFT code, spin-polarised r²SCAN, polymorph F1 (state F1-1), seeded moments: parallel (some lines and columns)
Crystal: 27 atoms, lattice volume = 855.049 Å³
Starting moments: Σ|m| = 27 μB on 27 of 27 sites
SCF iter   1: F=-111098.468972 eV  dr2=4.73e2  M=7.853 μB ∫|m|=8.278 μB
SCF iter   2: F=-111508.093888 eV  dr2=2.75e1  M=0.000 μB ∫|m|=1.711 μB
SCF iter  11: F=-111525.541737 eV  dr2=5.35e-4  M=0.000 μB ∫|m|=0.020 μB
SCF iter  20: F=-111525.542001 eV  dr2=6.81e-10  M=0.000 μB ∫|m|=0.000 μB
SCF converged after 20 iterations
Magnetization: 0.0000 μB (117.0000 up, 117.0000 down)
Absolute magnetization: 0.0001 μB (∫|ρ↑−ρ↓|, with the PAW one-centre terms)
E sigma→0 (E₀):  -111525.542001 eV

Our DFT code, spin-polarised r²SCAN, polymorph F1 (state F1-1), seeded moments: opposed 1 (some lines and columns)
Crystal: 27 atoms, lattice volume = 855.049 Å³
Starting moments: Σ|m| = 27 μB on 27 of 27 sites
SCF iter   1: F=-111112.356327 eV  dr2=4.59e2  M=2.983 μB ∫|m|=9.022 μB
SCF iter   2: F=-111507.817256 eV  dr2=2.65e1  M=0.000 μB ∫|m|=3.577 μB
SCF iter  11: F=-111525.541826 eV  dr2=2.29e-4  M=0.000 μB ∫|m|=0.057 μB
SCF iter  20: F=-111525.542001 eV  dr2=5.22e-10  M=0.000 μB ∫|m|=0.000 μB
SCF converged after 20 iterations
Magnetization: 0.0000 μB (117.0000 up, 117.0000 down)
Absolute magnetization: 0.0001 μB (∫|ρ↑−ρ↓|, with the PAW one-centre terms)
E sigma→0 (E₀):  -111525.542001 eV

Our DFT code, spin-polarised r²SCAN, polymorph F1 (state F1-1), seeded moments: opposed 2 (some lines and columns)
Crystal: 27 atoms, lattice volume = 855.049 Å³
Starting moments: Σ|m| = 27 μB on 27 of 27 sites
SCF iter   1: F=-111111.901105 eV  dr2=4.59e2  M=1.003 μB ∫|m|=9.292 μB
SCF iter   2: F=-111507.021090 eV  dr2=2.79e1  M=0.000 μB ∫|m|=3.267 μB
SCF iter  11: F=-111525.541811 eV  dr2=3.13e-4  M=0.000 μB ∫|m|=0.051 μB
SCF iter  20: F=-111525.542001 eV  dr2=4.69e-10  M=0.000 μB ∫|m|=0.000 μB
SCF converged after 20 iterations
Magnetization: 0.0000 μB (117.0000 up, 117.0000 down)
Absolute magnetization: 0.0001 μB (∫|ρ↑−ρ↓|, with the PAW one-centre terms)
E sigma→0 (E₀):  -111525.542001 eV

Our DFT code, spin-polarised r²SCAN, polymorph S1, seeded moments: parallel (some lines and columns)
Crystal: 27 atoms, lattice volume = 844.680 Å³
Starting moments: Σ|m| = 27 μB on 27 of 27 sites
SCF iter   1: F=-110965.612497 eV  dr2=6.05e2  M=6.257 μB ∫|m|=6.682 μB
SCF iter   2: F=-111505.478512 eV  dr2=3.25e1  M=0.000 μB ∫|m|=1.685 μB
SCF iter  11: F=-111525.801528 eV  dr2=6.30e-4  M=0.000 μB ∫|m|=0.029 μB
SCF iter  20: F=-111525.801781 eV  dr2=9.80e-10  M=0.000 μB ∫|m|=0.000 μB
SCF converged after 20 iterations
Magnetization: 0.0000 μB (117.0000 up, 117.0000 down)
Absolute magnetization: 0.0001 μB (∫|ρ↑−ρ↓|, with the PAW one-centre terms)
E sigma→0 (E₀):  -111525.801781 eV

Our DFT code, spin-polarised r²SCAN, polymorph S1, seeded moments: opposed 1 (some lines and columns)
Crystal: 27 atoms, lattice volume = 844.680 Å³
Starting moments: Σ|m| = 27 μB on 27 of 27 sites
SCF iter   1: F=-110944.317332 eV  dr2=6.27e2  M=-2.007 μB ∫|m|=7.526 μB
SCF iter   2: F=-111506.450771 eV  dr2=3.07e1  M=0.000 μB ∫|m|=3.334 μB
SCF iter  11: F=-111525.801526 eV  dr2=2.43e-4  M=0.000 μB ∫|m|=0.077 μB
SCF iter  20: F=-111525.801781 eV  dr2=7.81e-10  M=0.000 μB ∫|m|=0.000 μB
SCF converged after 20 iterations
Magnetization: 0.0000 μB (117.0000 up, 117.0000 down)
Absolute magnetization: 0.0001 μB (∫|ρ↑−ρ↓|, with the PAW one-centre terms)
E sigma→0 (E₀):  -111525.801781 eV

Our DFT code, spin-polarised r²SCAN, polymorph S1, seeded moments: opposed 2 (some lines and columns)
Crystal: 27 atoms, lattice volume = 844.680 Å³
Starting moments: Σ|m| = 27 μB on 27 of 27 sites
SCF iter   1: F=-110970.706195 eV  dr2=6.00e2  M=-1.999 μB ∫|m|=6.794 μB
SCF iter   2: F=-110951.042217 eV  dr2=6.05e2  M=-0.614 μB ∫|m|=6.117 μB
SCF iter  12: F=-111525.800353 eV  dr2=3.28e-3  M=0.000 μB ∫|m|=0.086 μB
SCF iter  23: F=-111525.801781 eV  dr2=2.64e-10  M=0.000 μB ∫|m|=0.000 μB
SCF converged after 23 iterations
Magnetization: 0.0000 μB (117.0000 up, 117.0000 down)
Absolute magnetization: 0.0001 μB (∫|ρ↑−ρ↓|, with the PAW one-centre terms)
E sigma→0 (E₀):  -111525.801781 eV

Our DFT code, spin-polarised r²SCAN, polymorph S1132, seeded moments: parallel (some lines and columns)
Crystal: 54 atoms, lattice volume = 1855.564 Å³
Starting moments: Σ|m| = 54 μB on 54 of 54 sites
SCF iter   1: F=-222664.298419 eV  dr2=4.48e2  M=15.989 μB ∫|m|=17.179 μB
SCF iter   2: F=-223027.243783 eV  dr2=3.98e1  M=0.000 μB ∫|m|=3.516 μB
SCF iter  10: F=-223050.367102 eV  dr2=1.28e-3  M=0.000 μB ∫|m|=0.098 μB
SCF iter  19: F=-223050.368353 eV  dr2=2.16e-9  M=0.000 μB ∫|m|=0.000 μB
SCF converged after 19 iterations
Magnetization: 0.0000 μB (234.0000 up, 234.0000 down)
Absolute magnetization: 0.0001 μB (∫|ρ↑−ρ↓|, with the PAW one-centre terms)
E sigma→0 (E₀):  -223050.368353 eV

Our DFT code, spin-polarised r²SCAN, polymorph S1132, seeded moments: opposed 1 (some lines and columns)
Crystal: 54 atoms, lattice volume = 1855.564 Å³
Starting moments: Σ|m| = 54 μB on 54 of 54 sites
SCF iter   1: F=-222672.363908 eV  dr2=4.39e2  M=3.019 μB ∫|m|=19.503 μB
SCF iter   2: F=-223021.101335 eV  dr2=4.78e1  M=0.000 μB ∫|m|=6.925 μB
SCF iter  10: F=-223050.364759 eV  dr2=1.91e-3  M=0.000 μB ∫|m|=0.369 μB
SCF iter  19: F=-223050.368353 eV  dr2=1.88e-9  M=0.000 μB ∫|m|=0.000 μB
SCF converged after 19 iterations
Magnetization: 0.0000 μB (234.0000 up, 234.0000 down)
Absolute magnetization: 0.0001 μB (∫|ρ↑−ρ↓|, with the PAW one-centre terms)
E sigma→0 (E₀):  -223050.368353 eV

Our DFT code, spin-polarised r²SCAN, polymorph S1132, seeded moments: opposed 2 (some lines and columns)
Crystal: 54 atoms, lattice volume = 1855.564 Å³
Starting moments: Σ|m| = 54 μB on 54 of 54 sites
SCF iter   1: F=-222656.227134 eV  dr2=4.55e2  M=-3.274 μB ∫|m|=18.567 μB
SCF iter   2: F=-223018.217968 eV  dr2=5.21e1  M=0.000 μB ∫|m|=6.262 μB
SCF iter  11: F=-223050.367756 eV  dr2=5.34e-4  M=0.000 μB ∫|m|=0.148 μB
SCF iter  20: F=-223050.368353 eV  dr2=3.52e-10  M=0.000 μB ∫|m|=0.000 μB
SCF converged after 20 iterations
Magnetization: 0.0000 μB (234.0000 up, 234.0000 down)
Absolute magnetization: 0.0001 μB (∫|ρ↑−ρ↓|, with the PAW one-centre terms)
E sigma→0 (E₀):  -223050.368353 eV

Our DFT code, spin-polarised r²SCAN, polymorph S3, seeded moments: parallel (some lines and columns)
Crystal: 54 atoms, lattice volume = 1695.278 Å³
Starting moments: Σ|m| = 54 μB on 54 of 54 sites
SCF iter   1: F=-221717.453911 eV  dr2=1.43e3  M=12.230 μB ∫|m|=13.148 μB
SCF iter   2: F=-223008.423005 eV  dr2=6.82e1  M=0.000 μB ∫|m|=3.399 μB
SCF iter  11: F=-223051.566076 eV  dr2=1.05e-3  M=0.000 μB ∫|m|=0.052 μB
SCF iter  20: F=-223051.566660 eV  dr2=1.67e-9  M=0.000 μB ∫|m|=0.000 μB
SCF converged after 20 iterations
Magnetization: 0.0000 μB (234.0000 up, 234.0000 down)
Absolute magnetization: 0.0002 μB (∫|ρ↑−ρ↓|, with the PAW one-centre terms)
E sigma→0 (E₀):  -223051.566660 eV

Our DFT code, spin-polarised r²SCAN, polymorph S3, seeded moments: opposed 1 (some lines and columns)
Crystal: 54 atoms, lattice volume = 1695.278 Å³
Starting moments: Σ|m| = 54 μB on 54 of 54 sites
SCF iter   1: F=-221709.041033 eV  dr2=1.44e3  M=0.110 μB ∫|m|=14.872 μB
SCF iter   2: F=-223007.829131 eV  dr2=6.80e1  M=0.000 μB ∫|m|=6.527 μB
SCF iter  11: F=-223051.565750 eV  dr2=8.93e-4  M=0.000 μB ∫|m|=0.151 μB
SCF iter  21: F=-223051.566660 eV  dr2=2.81e-10  M=0.000 μB ∫|m|=0.000 μB
SCF converged after 21 iterations
Magnetization: 0.0000 μB (234.0000 up, 234.0000 down)
Absolute magnetization: 0.0001 μB (∫|ρ↑−ρ↓|, with the PAW one-centre terms)
E sigma→0 (E₀):  -223051.566660 eV

Our DFT code, spin-polarised r²SCAN, polymorph S3, seeded moments: opposed 2 (some lines and columns)
Crystal: 54 atoms, lattice volume = 1695.278 Å³
Starting moments: Σ|m| = 54 μB on 54 of 54 sites
SCF iter   1: F=-221729.529144 eV  dr2=1.42e3  M=0.159 μB ∫|m|=14.062 μB
SCF iter   2: F=-223006.147266 eV  dr2=7.01e1  M=0.000 μB ∫|m|=6.188 μB
SCF iter  11: F=-223051.565752 eV  dr2=1.12e-3  M=0.000 μB ∫|m|=0.133 μB
SCF iter  21: F=-223051.566660 eV  dr2=2.69e-10  M=0.000 μB ∫|m|=0.000 μB
SCF converged after 21 iterations
Magnetization: 0.0000 μB (234.0000 up, 234.0000 down)
Absolute magnetization: 0.0001 μB (∫|ρ↑−ρ↓|, with the PAW one-centre terms)
E sigma→0 (E₀):  -223051.566660 eV

Our DFT code, spin-polarised r²SCAN, polymorph S306, seeded moments: parallel (some lines and columns)
Crystal: 54 atoms, lattice volume = 1827.865 Å³
Starting moments: Σ|m| = 54 μB on 54 of 54 sites
SCF iter   1: F=-222745.775967 eV  dr2=3.47e2  M=7.682 μB ∫|m|=10.064 μB
SCF iter   2: F=-223029.518083 eV  dr2=3.57e1  M=0.052 μB ∫|m|=3.285 μB
SCF iter  11: F=-223050.913340 eV  dr2=1.82e-3  M=0.000 μB ∫|m|=0.071 μB
SCF iter  20: F=-223050.914149 eV  dr2=1.67e-9  M=0.000 μB ∫|m|=0.000 μB
SCF converged after 20 iterations
Magnetization: 0.0000 μB (234.0000 up, 234.0000 down)
Absolute magnetization: 0.0000 μB (∫|ρ↑−ρ↓|, with the PAW one-centre terms)
E sigma→0 (E₀):  -223050.914149 eV

Our DFT code, spin-polarised r²SCAN, polymorph S306, seeded moments: opposed 1 (some lines and columns)
Crystal: 54 atoms, lattice volume = 1827.865 Å³
Starting moments: Σ|m| = 54 μB on 54 of 54 sites
SCF iter   1: F=-222808.922753 eV  dr2=2.82e2  M=0.013 μB ∫|m|=12.959 μB
SCF iter   2: F=-223032.316540 eV  dr2=3.09e1  M=0.000 μB ∫|m|=6.846 μB
SCF iter  11: F=-223050.913368 eV  dr2=4.87e-4  M=0.000 μB ∫|m|=0.147 μB
SCF iter  20: F=-223050.914149 eV  dr2=4.99e-10  M=0.000 μB ∫|m|=0.000 μB
SCF converged after 20 iterations
Magnetization: 0.0000 μB (234.0000 up, 234.0000 down)
Absolute magnetization: 0.0001 μB (∫|ρ↑−ρ↓|, with the PAW one-centre terms)
E sigma→0 (E₀):  -223050.914149 eV

Our DFT code, spin-polarised r²SCAN, polymorph S306, seeded moments: opposed 2 (some lines and columns)
Crystal: 54 atoms, lattice volume = 1827.865 Å³
Starting moments: Σ|m| = 54 μB on 54 of 54 sites
SCF iter   1: F=-222802.657548 eV  dr2=2.89e2  M=0.413 μB ∫|m|=11.992 μB
SCF iter   2: F=-223031.709106 eV  dr2=3.19e1  M=0.000 μB ∫|m|=6.091 μB
SCF iter  11: F=-223050.913406 eV  dr2=6.17e-4  M=0.000 μB ∫|m|=0.118 μB
SCF iter  20: F=-223050.914149 eV  dr2=4.80e-10  M=0.000 μB ∫|m|=0.000 μB
SCF converged after 20 iterations
Magnetization: 0.0000 μB (234.0000 up, 234.0000 down)
Absolute magnetization: 0.0001 μB (∫|ρ↑−ρ↓|, with the PAW one-centre terms)
E sigma→0 (E₀):  -223050.914149 eV

Our DFT code, spin-polarised r²SCAN, polymorph S4, seeded moments: parallel (some lines and columns)
Crystal: 54 atoms, lattice volume = 1702.427 Å³
Starting moments: Σ|m| = 54 μB on 54 of 54 sites
SCF iter   1: F=-221963.089757 eV  dr2=1.18e3  M=12.899 μB ∫|m|=13.833 μB
SCF iter   2: F=-223009.917300 eV  dr2=6.61e1  M=0.000 μB ∫|m|=3.401 μB
SCF iter  11: F=-223051.555388 eV  dr2=1.01e-3  M=0.000 μB ∫|m|=0.046 μB
SCF iter  20: F=-223051.555787 eV  dr2=1.29e-9  M=0.000 μB ∫|m|=0.000 μB
SCF converged after 20 iterations
Magnetization: 0.0000 μB (234.0000 up, 234.0000 down)
Absolute magnetization: 0.0001 μB (∫|ρ↑−ρ↓|, with the PAW one-centre terms)
E sigma→0 (E₀):  -223051.555787 eV

Our DFT code, spin-polarised r²SCAN, polymorph S4, seeded moments: opposed 1 (some lines and columns)
Crystal: 54 atoms, lattice volume = 1702.427 Å³
Starting moments: Σ|m| = 54 μB on 54 of 54 sites
SCF iter   1: F=-221882.426293 eV  dr2=1.26e3  M=0.617 μB ∫|m|=14.861 μB
SCF iter   2: F=-223009.091412 eV  dr2=6.64e1  M=0.000 μB ∫|m|=6.550 μB
SCF iter  11: F=-223051.555043 eV  dr2=8.77e-4  M=0.000 μB ∫|m|=0.150 μB
SCF iter  21: F=-223051.555787 eV  dr2=4.61e-10  M=0.000 μB ∫|m|=0.000 μB
SCF converged after 21 iterations
Magnetization: 0.0000 μB (234.0000 up, 234.0000 down)
Absolute magnetization: 0.0001 μB (∫|ρ↑−ρ↓|, with the PAW one-centre terms)
E sigma→0 (E₀):  -223051.555787 eV

Our DFT code, spin-polarised r²SCAN, polymorph S4, seeded moments: opposed 2 (some lines and columns)
Crystal: 54 atoms, lattice volume = 1702.427 Å³
Starting moments: Σ|m| = 54 μB on 54 of 54 sites
SCF iter   1: F=-221916.144625 eV  dr2=1.23e3  M=-3.534 μB ∫|m|=15.005 μB
SCF iter   2: F=-223011.957587 eV  dr2=6.26e1  M=0.000 μB ∫|m|=5.780 μB
SCF iter  11: F=-223051.555191 eV  dr2=7.57e-4  M=0.000 μB ∫|m|=0.112 μB
SCF iter  21: F=-223051.555787 eV  dr2=1.73e-10  M=0.000 μB ∫|m|=0.000 μB
SCF converged after 21 iterations
Magnetization: 0.0000 μB (234.0000 up, 234.0000 down)
Absolute magnetization: 0.0001 μB (∫|ρ↑−ρ↓|, with the PAW one-centre terms)
E sigma→0 (E₀):  -223051.555787 eV

Our DFT code, spin-polarised r²SCAN, polymorph S5, seeded moments: parallel (some lines and columns)
Crystal: 54 atoms, lattice volume = 1707.506 Å³
Starting moments: Σ|m| = 54 μB on 54 of 54 sites
SCF iter   1: F=-221978.686439 eV  dr2=1.16e3  M=13.973 μB ∫|m|=14.790 μB
SCF iter   2: F=-223009.663515 eV  dr2=6.65e1  M=0.000 μB ∫|m|=3.455 μB
SCF iter  11: F=-223051.542071 eV  dr2=1.70e-3  M=0.000 μB ∫|m|=0.063 μB
SCF iter  20: F=-223051.542863 eV  dr2=1.90e-9  M=0.000 μB ∫|m|=0.000 μB
SCF converged after 20 iterations
Magnetization: 0.0000 μB (234.0000 up, 234.0000 down)
Absolute magnetization: 0.0002 μB (∫|ρ↑−ρ↓|, with the PAW one-centre terms)
E sigma→0 (E₀):  -223051.542863 eV

Our DFT code, spin-polarised r²SCAN, polymorph S5, seeded moments: opposed 1 (some lines and columns)
Crystal: 54 atoms, lattice volume = 1707.506 Å³
Starting moments: Σ|m| = 54 μB on 54 of 54 sites
SCF iter   1: F=-221936.033654 eV  dr2=1.20e3  M=0.915 μB ∫|m|=14.239 μB
SCF iter   2: F=-223006.038482 eV  dr2=7.02e1  M=0.000 μB ∫|m|=6.829 μB
SCF iter  11: F=-223051.541902 eV  dr2=8.51e-4  M=0.000 μB ∫|m|=0.165 μB
SCF iter  20: F=-223051.542863 eV  dr2=7.81e-10  M=0.000 μB ∫|m|=0.000 μB
SCF converged after 20 iterations
Magnetization: 0.0000 μB (234.0000 up, 234.0000 down)
Absolute magnetization: 0.0001 μB (∫|ρ↑−ρ↓|, with the PAW one-centre terms)
E sigma→0 (E₀):  -223051.542863 eV

Our DFT code, spin-polarised r²SCAN, polymorph S5, seeded moments: opposed 2 (some lines and columns)
Crystal: 54 atoms, lattice volume = 1707.506 Å³
Starting moments: Σ|m| = 54 μB on 54 of 54 sites
SCF iter   1: F=-221942.673600 eV  dr2=1.20e3  M=0.087 μB ∫|m|=15.178 μB
SCF iter   2: F=-223011.351284 eV  dr2=6.33e1  M=0.000 μB ∫|m|=5.815 μB
SCF iter  11: F=-223051.541983 eV  dr2=7.23e-4  M=0.000 μB ∫|m|=0.135 μB
SCF iter  21: F=-223051.542863 eV  dr2=2.54e-10  M=0.000 μB ∫|m|=0.000 μB
SCF converged after 21 iterations
Magnetization: 0.0000 μB (234.0000 up, 234.0000 down)
Absolute magnetization: 0.0001 μB (∫|ρ↑−ρ↓|, with the PAW one-centre terms)
E sigma→0 (E₀):  -223051.542863 eV

Our DFT code, spin-polarised r²SCAN, polymorph S6, seeded moments: parallel (some lines and columns)
Crystal: 27 atoms, lattice volume = 853.350 Å³
Starting moments: Σ|m| = 27 μB on 27 of 27 sites
SCF iter   1: F=-110896.311021 eV  dr2=6.73e2  M=6.420 μB ∫|m|=6.835 μB
SCF iter   2: F=-111505.012938 eV  dr2=3.28e1  M=0.000 μB ∫|m|=1.680 μB
SCF iter  11: F=-111525.745852 eV  dr2=7.63e-4  M=0.000 μB ∫|m|=0.030 μB
SCF iter  20: F=-111525.745943 eV  dr2=6.70e-10  M=0.000 μB ∫|m|=0.000 μB
SCF converged after 20 iterations
Magnetization: 0.0000 μB (117.0000 up, 117.0000 down)
Absolute magnetization: 0.0001 μB (∫|ρ↑−ρ↓|, with the PAW one-centre terms)
E sigma→0 (E₀):  -111525.745943 eV

Our DFT code, spin-polarised r²SCAN, polymorph S6, seeded moments: opposed 1 (some lines and columns)
Crystal: 27 atoms, lattice volume = 853.350 Å³
Starting moments: Σ|m| = 27 μB on 27 of 27 sites
SCF iter   1: F=-110862.104628 eV  dr2=7.08e2  M=-0.249 μB ∫|m|=7.704 μB
SCF iter   2: F=-110327.456115 eV  dr2=1.26e3  M=-0.063 μB ∫|m|=5.859 μB
SCF iter  12: F=-111525.744255 eV  dr2=4.22e-3  M=0.000 μB ∫|m|=0.097 μB
SCF iter  22: F=-111525.745943 eV  dr2=7.37e-10  M=0.000 μB ∫|m|=0.000 μB
SCF converged after 22 iterations
Magnetization: 0.0000 μB (117.0000 up, 117.0000 down)
Absolute magnetization: 0.0001 μB (∫|ρ↑−ρ↓|, with the PAW one-centre terms)
E sigma→0 (E₀):  -111525.745943 eV

Our DFT code, spin-polarised r²SCAN, polymorph S6, seeded moments: opposed 2 (some lines and columns)
Crystal: 27 atoms, lattice volume = 853.350 Å³
Starting moments: Σ|m| = 27 μB on 27 of 27 sites
SCF iter   1: F=-110815.766782 eV  dr2=7.55e2  M=1.172 μB ∫|m|=7.084 μB
SCF iter   2: F=-111507.250070 eV  dr2=2.97e1  M=0.000 μB ∫|m|=2.775 μB
SCF iter  11: F=-111525.745781 eV  dr2=1.55e-4  M=0.000 μB ∫|m|=0.055 μB
SCF iter  20: F=-111525.745943 eV  dr2=2.27e-10  M=0.000 μB ∫|m|=0.000 μB
SCF converged after 20 iterations
Magnetization: 0.0000 μB (117.0000 up, 117.0000 down)
Absolute magnetization: 0.0001 μB (∫|ρ↑−ρ↓|, with the PAW one-centre terms)
E sigma→0 (E₀):  -111525.745943 eV

Our DFT code, spin-polarised r²SCAN, polymorph S7, seeded moments: parallel (some lines and columns)
Crystal: 54 atoms, lattice volume = 1700.102 Å³
Starting moments: Σ|m| = 54 μB on 54 of 54 sites
SCF iter   1: F=-221922.649273 eV  dr2=1.21e3  M=13.315 μB ∫|m|=14.327 μB
SCF iter   2: F=-223010.771223 eV  dr2=6.38e1  M=0.000 μB ∫|m|=3.373 μB
SCF iter  11: F=-223051.473148 eV  dr2=1.70e-3  M=0.000 μB ∫|m|=0.061 μB
SCF iter  20: F=-223051.473815 eV  dr2=3.18e-9  M=0.000 μB ∫|m|=0.000 μB
SCF converged after 20 iterations
Magnetization: 0.0000 μB (234.0000 up, 234.0000 down)
Absolute magnetization: 0.0001 μB (∫|ρ↑−ρ↓|, with the PAW one-centre terms)
E sigma→0 (E₀):  -223051.473815 eV

Our DFT code, spin-polarised r²SCAN, polymorph S7, seeded moments: opposed 1 (some lines and columns)
Crystal: 54 atoms, lattice volume = 1700.102 Å³
Starting moments: Σ|m| = 54 μB on 54 of 54 sites
SCF iter   1: F=-221859.315326 eV  dr2=1.27e3  M=-1.000 μB ∫|m|=15.879 μB
SCF iter   2: F=-223012.503950 eV  dr2=6.07e1  M=0.000 μB ∫|m|=6.564 μB
SCF iter  11: F=-223051.472888 eV  dr2=7.09e-4  M=0.000 μB ∫|m|=0.170 μB
SCF iter  21: F=-223051.473815 eV  dr2=5.17e-10  M=0.000 μB ∫|m|=0.000 μB
SCF converged after 21 iterations
Magnetization: 0.0000 μB (234.0000 up, 234.0000 down)
Absolute magnetization: 0.0001 μB (∫|ρ↑−ρ↓|, with the PAW one-centre terms)
E sigma→0 (E₀):  -223051.473815 eV

Our DFT code, spin-polarised r²SCAN, polymorph S7, seeded moments: opposed 2 (some lines and columns)
Crystal: 54 atoms, lattice volume = 1700.102 Å³
Starting moments: Σ|m| = 54 μB on 54 of 54 sites
SCF iter   1: F=-221866.462266 eV  dr2=1.27e3  M=-1.339 μB ∫|m|=15.729 μB
SCF iter   2: F=-223016.124233 eV  dr2=5.62e1  M=0.000 μB ∫|m|=5.781 μB
SCF iter  11: F=-223051.473416 eV  dr2=4.42e-4  M=0.000 μB ∫|m|=0.125 μB
SCF iter  21: F=-223051.473815 eV  dr2=2.89e-10  M=0.000 μB ∫|m|=0.000 μB
SCF converged after 21 iterations
Magnetization: 0.0000 μB (234.0000 up, 234.0000 down)
Absolute magnetization: 0.0001 μB (∫|ρ↑−ρ↓|, with the PAW one-centre terms)
E sigma→0 (E₀):  -223051.473815 eV

Our DFT code, spin-polarised r²SCAN, polymorph S8, seeded moments: parallel (some lines and columns)
Crystal: 54 atoms, lattice volume = 1699.650 Å³
Starting moments: Σ|m| = 54 μB on 54 of 54 sites
SCF iter   1: F=-221947.338306 eV  dr2=1.18e3  M=13.684 μB ∫|m|=14.633 μB
SCF iter   2: F=-223011.623068 eV  dr2=6.26e1  M=0.000 μB ∫|m|=3.364 μB
SCF iter  11: F=-223051.461508 eV  dr2=1.14e-3  M=0.000 μB ∫|m|=0.051 μB
SCF iter  20: F=-223051.462019 eV  dr2=2.75e-9  M=0.000 μB ∫|m|=0.000 μB
SCF converged after 20 iterations
Magnetization: 0.0000 μB (234.0000 up, 234.0000 down)
Absolute magnetization: 0.0001 μB (∫|ρ↑−ρ↓|, with the PAW one-centre terms)
E sigma→0 (E₀):  -223051.462019 eV

Our DFT code, spin-polarised r²SCAN, polymorph S8, seeded moments: opposed 1 (some lines and columns)
Crystal: 54 atoms, lattice volume = 1699.650 Å³
Starting moments: Σ|m| = 54 μB on 54 of 54 sites
SCF iter   1: F=-221910.024148 eV  dr2=1.22e3  M=-4.393 μB ∫|m|=16.591 μB
SCF iter   2: F=-223018.908588 eV  dr2=5.22e1  M=0.000 μB ∫|m|=6.211 μB
SCF iter  11: F=-223051.461669 eV  dr2=2.29e-4  M=0.000 μB ∫|m|=0.125 μB
SCF iter  20: F=-223051.462019 eV  dr2=5.52e-10  M=0.000 μB ∫|m|=0.000 μB
SCF converged after 20 iterations
Magnetization: 0.0000 μB (234.0000 up, 234.0000 down)
Absolute magnetization: 0.0001 μB (∫|ρ↑−ρ↓|, with the PAW one-centre terms)
E sigma→0 (E₀):  -223051.462019 eV

Our DFT code, spin-polarised r²SCAN, polymorph S8, seeded moments: opposed 2 (some lines and columns)
Crystal: 54 atoms, lattice volume = 1699.650 Å³
Starting moments: Σ|m| = 54 μB on 54 of 54 sites
SCF iter   1: F=-221910.694454 eV  dr2=1.22e3  M=2.042 μB ∫|m|=16.156 μB
SCF iter   2: F=-223013.915208 eV  dr2=5.87e1  M=0.000 μB ∫|m|=5.710 μB
SCF iter  11: F=-223051.461230 eV  dr2=6.61e-4  M=0.000 μB ∫|m|=0.137 μB
SCF iter  21: F=-223051.462019 eV  dr2=3.90e-10  M=0.000 μB ∫|m|=0.000 μB
SCF converged after 21 iterations
Magnetization: 0.0000 μB (234.0000 up, 234.0000 down)
Absolute magnetization: 0.0001 μB (∫|ρ↑−ρ↓|, with the PAW one-centre terms)
E sigma→0 (E₀):  -223051.462019 eV
